# The linear electro-optic effect: In3Ag3N4O16, polymorph S10

The nominal charges in In3Ag3N4O16 are In +3, Ag +1, N +5 and O -2.

The modes are from r²SCAN+rVV10, and the response to a field from r²SCAN, in our DFT code.

A field changes the inverse of ε∞ by r times the field, which is the linear electro-optic effect. In a field too fast for the crystal to change its shape, r has two parts. The electrons' is −4d/n⁴ along a principal axis, from the second-harmonic tensor d that was calculated with the piezoelectricity. In pm/V, with the light's pairs xx, yy, zz, yz, xz and xy as rows and the field along x, y and z as columns, it is:

```
 0.642  -0.129   0.240
 0.600  -0.117  -0.303
 0.341   0.346   0.598
-0.229  -0.294   0.333
 0.241  -0.259   0.408
-0.079   0.727  -0.219
```

The ions' part comes from modes that both carry a dipole p and have a Raman tensor R. A field E moves the mode by p·E/ω², which changes ε∞ by 4πR/V times that. The dipoles and tensors are those calculated for the infrared and Raman spectra. Each mode gives the following to r₂₃, the largest entry of the whole, and to its own largest entry, in pm/V:

| cm⁻¹ | Symmetry | Size of p (e/√amu) | Size of R (Å²/√amu) | To r₂₃ | Its largest |
| --- | --- | --- | --- | --- | --- |
| 29.0 | A | 0.0879 | 0.438 | -1.6898 | 1.6898 |
| 35.1 | A | 0.2476 | 0.395 | -3.3243 | 4.7417 |
| 39.7 | A | 0.0574 | 0.143 | -0.1504 | 0.1933 |
| 42.3 | A | 0.0963 | 0.224 | -0.1966 | 0.3966 |
| 46.6 | A | 0.0563 | 0.299 | 0.0186 | 0.3222 |
| 50.7 | A | 0.1070 | 0.164 | 0.1595 | 0.3195 |
| 55.4 | A | 0.0356 | 0.393 | -0.0616 | 0.2058 |
| 66.2 | A | 0.1243 | 0.390 | -0.4545 | 0.4545 |
| 68.2 | A | 0.1261 | 0.185 | 0.0144 | 0.3048 |
| 70.1 | A | 0.1367 | 0.226 | -0.1809 | 0.1809 |
| 79.9 | A | 0.1344 | 0.497 | 0.0000 | 0.7042 |
| 85.4 | A | 0.0651 | 0.273 | 0.0733 | 0.0733 |
| 86.9 | A | 0.1671 | 0.383 | -0.0005 | 0.6355 |
| 89.9 | A | 0.1352 | 0.711 | 0.1332 | 0.4198 |
| 99.0 | A | 0.2169 | 0.360 | 0.0399 | 0.3736 |
| 108.8 | A | 0.1927 | 0.192 | -0.1218 | 0.1218 |
| 110.8 | A | 0.0865 | 0.479 | -0.0330 | 0.2330 |
| 116.7 | A | 0.0531 | 0.495 | -0.0053 | 0.1098 |
| 120.1 | A | 0.0568 | 0.348 | 0.0406 | 0.0463 |
| 121.7 | A | 0.0506 | 0.442 | 0.0204 | 0.0593 |
| 127.5 | A | 0.0268 | 0.651 | -0.0216 | 0.0366 |
| 135.8 | A | 0.1654 | 0.656 | -0.0504 | 0.2946 |
| 139.2 | A | 0.1058 | 1.022 | -0.0200 | 0.2083 |
| 147.8 | A | 0.1144 | 1.124 | 0.0225 | 0.2840 |
| 154.5 | A | 0.4212 | 0.399 | -0.0149 | 0.4449 |
| 158.9 | A | 0.2099 | 0.834 | 0.0050 | 0.4333 |
| 161.1 | A | 0.4282 | 0.502 | -0.2293 | 0.3101 |
| 163.2 | A | 0.1158 | 1.395 | -0.1413 | 0.2174 |
| 167.2 | A | 0.2440 | 0.600 | 0.0825 | 0.1895 |
| 173.5 | A | 0.1992 | 0.650 | 0.0844 | 0.1873 |
| 179.2 | A | 0.2704 | 0.372 | -0.0376 | 0.1502 |
| 188.1 | A | 0.0861 | 1.063 | 0.0023 | 0.1095 |
| 204.8 | A | 0.1698 | 1.262 | -0.0079 | 0.1950 |
| 212.4 | A | 0.0763 | 0.716 | 0.0330 | 0.0720 |
| 215.8 | A | 0.1043 | 0.224 | -0.0013 | 0.0227 |
| 232.2 | A | 0.1342 | 0.740 | 0.0016 | 0.0909 |
| 236.1 | A | 0.1114 | 1.555 | 0.0477 | 0.1258 |
| 244.4 | A | 0.0728 | 1.628 | 0.0170 | 0.0984 |
| 250.3 | A | 0.1582 | 1.017 | 0.0042 | 0.0931 |
| 259.8 | A | 0.2932 | 0.941 | -0.1283 | 0.1849 |
| 274.5 | A | 0.2438 | 0.305 | 0.0286 | 0.0498 |
| 339.1 | A | 0.0386 | 0.855 | 0.0004 | 0.0151 |
| 360.4 | A | 0.7809 | 0.775 | -0.1475 | 0.1579 |
| 422.2 | A | 0.4144 | 1.757 | 0.1666 | 0.1830 |
| 430.5 | A | 0.9068 | 0.062 | 0.0011 | 0.0179 |
| 458.8 | A | 0.4556 | 3.951 | -0.1357 | 0.4709 |
| 493.9 | A | 0.7698 | 2.167 | 0.0801 | 0.4023 |
| 519.2 | A | 0.7584 | 0.545 | 0.0040 | 0.0980 |
| 578.5 | A | 0.2076 | 0.700 | 0.0005 | 0.0237 |
| 614.3 | A | 0.8113 | 0.252 | 0.0012 | 0.0296 |
| 700.0 | A | 0.0306 | 0.485 | -0.0002 | 0.0007 |
| 705.3 | A | 0.0445 | 1.238 | 0.0011 | 0.0034 |
| 708.6 | A | 0.0354 | 2.247 | 0.0053 | 0.0080 |
| 708.9 | A | 0.0831 | 0.607 | 0.0012 | 0.0034 |
| 713.3 | A | 0.0402 | 1.703 | 0.0059 | 0.0059 |
| 716.7 | A | 0.0372 | 2.146 | -0.0069 | 0.0069 |
| 726.3 | A | 0.0599 | 1.501 | -0.0043 | 0.0065 |
| 750.3 | A | 0.0397 | 1.037 | -0.0014 | 0.0032 |
| 751.7 | A | 0.0293 | 1.921 | 0.0016 | 0.0024 |
| 786.0 | A | 0.0881 | 0.622 | 0.0007 | 0.0046 |
| 786.2 | A | 0.1160 | 0.884 | -0.0001 | 0.0084 |
| 788.2 | A | 0.1275 | 0.935 | -0.0001 | 0.0079 |
| 791.1 | A | 0.1259 | 0.953 | 0.0010 | 0.0060 |
| 1050.8 | A | 0.3227 | 5.149 | 0.0246 | 0.0766 |
| 1068.2 | A | 0.1693 | 6.584 | 0.0393 | 0.0454 |
| 1074.7 | A | 0.1497 | 7.059 | -0.0368 | 0.0427 |
| 1077.4 | A | 0.2225 | 8.208 | 0.0655 | 0.0718 |
| 1308.9 | A | 1.4074 | 2.088 | -0.0179 | 0.0861 |
| 1326.1 | A | 1.3178 | 2.656 | -0.0008 | 0.0533 |
| 1347.7 | A | 1.5175 | 1.547 | -0.0336 | 0.0556 |
| 1371.8 | A | 0.3283 | 1.397 | 0.0026 | 0.0095 |
| 1394.8 | A | 1.6520 | 1.534 | -0.0288 | 0.0504 |
| 1410.0 | A | 0.5640 | 2.143 | 0.0013 | 0.0215 |
| 1436.9 | A | 0.4921 | 3.955 | 0.0216 | 0.0295 |
| 1459.0 | A | 0.4994 | 2.505 | 0.0246 | 0.0246 |

Together with the electrons' part, the tensor at zero strain is:

```
-0.354  -0.137   2.060
-1.545  -1.992  -6.310
-0.093  -1.642  -4.705
 0.551  -0.340   0.423
 0.511  -0.239   0.244
 1.345   1.521   0.809
```

So r₂₃ is -0.303 from the electrons plus -6.006 from the ions, or -6.310 pm/V. The estimate for d gives an error under 0.001, an error of 0.019 Å² in each atom's Raman slopes 0.054, the tests of the frequencies 0.138 and the error of ε∞ 0.000, which is 0.148 in quadrature. A slow field also strains the crystal, which adds a part that isn't included. The light's frequency is taken as zero.

The error bars are numerical, and rounded up. They leave out the functional's own error, which is usually the larger, and all effects of temperature.
